# More states and competing phases in DFT: CeV3SbF20

DFT here is VASP in r²SCAN+rVV10.

S133, as DFT relaxed it:
P1; a 4.912, b 7.947, c 8.806, α 109.1, β 97.8, γ 97.7
Ce 0.249 0.200 0.052
V 0.351 0.887 0.250
V 0.794 0.556 0.268
V 0.541 0.792 0.831
Sb 0.055 0.302 0.668
F 0.476 0.436 0.309
F 0.067 0.978 0.164
F 0.845 0.068 0.604
F 0.169 0.267 0.469
F 0.754 0.027 0.928
F 0.425 0.783 0.039
F 0.238 0.920 0.846
F 0.986 0.351 0.890
F 0.744 0.397 0.613
F 0.102 0.653 0.189
F 0.915 0.332 0.190
F 0.366 0.224 0.764
F 0.664 0.779 0.309
F 0.983 0.618 0.462
F 0.543 0.776 0.633
F 0.277 0.549 0.747
F 0.804 0.692 0.891
F 0.289 0.941 0.444
F 0.571 0.471 0.060
F 0.563 0.093 0.250
Ce has 9 F at 2.34–2.74 Å; V has 6 F at 1.70–2.03 Å; Sb has 6 F at 1.86–1.96 Å.

The relaxation of S133 on the coarser k-mesh, printed by the script:
step   energy/eV  volume/Å³  force/(eV/Å)  pressure/GPa  cycles
   1  -238.62941    324.622        0.6084         1.633       5
   2  -238.63901    318.169        0.6231         2.032      18
   3  -238.66973    313.876        0.2044         0.475      22
   4  -238.68334    318.292        0.2607        -1.023      28
   5  -238.69939    317.698        0.0839         -0.09      22
   6  -238.68937    315.222        0.1784         0.524      18
   7  -238.70817    315.458        0.0516         0.104      20
   8  -238.70487    316.027        0.1034        -0.211      15
   9  -238.70972    315.908        0.0207        -0.003      18

VASP's OSZICAR for S133, on the final 5×3×3 k-mesh:
DAV:  29    -0.238679224811E+03   -0.19041E-01   -0.35126E-02 23031   0.246E+00    0.283E+00
DAV:  30    -0.238757992460E+03   -0.78768E-01   -0.86819E-02 24392   0.277E+00    0.128E+01
DAV:  31    -0.238652086769E+03    0.10591E+00   -0.55482E-02 17546   0.173E+00    0.965E+00
DAV:  32    -0.238659480234E+03   -0.73935E-02   -0.55367E-03 23400   0.835E-01    0.874E+00
DAV:  33    -0.238666187085E+03   -0.67069E-02   -0.24350E-03 23159   0.422E-01    0.912E+00
DAV:  34    -0.238615445860E+03    0.50741E-01   -0.23677E-02 23374   0.163E+00    0.301E+00
DAV:  35    -0.238669080286E+03   -0.53634E-01   -0.29535E-02 18597   0.136E+00    0.284E+00
DAV:  36    -0.238685474962E+03   -0.16395E-01   -0.17766E-02 23923   0.154E+00    0.239E+00
DAV:  37    -0.238701668791E+03   -0.16194E-01   -0.12566E-02 23323   0.113E+00    0.195E+00
DAV:  38    -0.238709254632E+03   -0.75858E-02   -0.13044E-02 23704   0.145E+00    0.165E+00
DAV:  39    -0.238708890275E+03    0.36436E-03   -0.69042E-03 23690   0.812E-01    0.155E+00
DAV:  40    -0.238708815532E+03    0.74743E-04   -0.93227E-04 20446   0.266E-01    0.153E+00
DAV:  41    -0.238708744779E+03    0.70753E-04   -0.95725E-04 21978   0.258E-01    0.144E+00
DAV:  42    -0.238716858637E+03   -0.81139E-02   -0.36580E-02 22270   0.682E-01    0.434E+00
DAV:  43    -0.238697406660E+03    0.19452E-01   -0.20110E-02 20981   0.650E-01    0.163E+00
DAV:  44    -0.238709473129E+03   -0.12066E-01   -0.44223E-03 22054   0.580E-01    0.211E+00
DAV:  45    -0.238704545741E+03    0.49274E-02   -0.41810E-03 24204   0.794E-01    0.140E+00
DAV:  46    -0.238703884700E+03    0.66104E-03   -0.59464E-03 23764   0.851E-01    0.215E+00
DAV:  47    -0.238700703324E+03    0.31814E-02   -0.35722E-03 23583   0.572E-01    0.281E+00
DAV:  48    -0.238694085208E+03    0.66181E-02   -0.23584E-03 23203   0.263E-01    0.175E+00
DAV:  49    -0.238695001935E+03   -0.91673E-03   -0.78894E-04 19979   0.292E-01    0.162E+00
DAV:  50    -0.238693090492E+03    0.19114E-02   -0.81454E-04 22600   0.372E-01    0.162E+00
DAV:  51    -0.238690217941E+03    0.28726E-02   -0.13065E-03 24082   0.374E-01    0.113E+00
DAV:  52    -0.238689507141E+03    0.71080E-03   -0.81118E-04 23320   0.318E-01    0.116E+00
DAV:  53    -0.238688483887E+03    0.10233E-02   -0.59246E-04 24284   0.246E-01    0.993E-01
DAV:  54    -0.238688375140E+03    0.10875E-03   -0.30803E-04 22960   0.135E-01    0.923E-01
DAV:  55    -0.238688079316E+03    0.29582E-03   -0.63853E-05 14653   0.905E-02    0.898E-01
DAV:  56    -0.238688238048E+03   -0.15873E-03   -0.27810E-04 20665   0.168E-01    0.853E-01
DAV:  57    -0.238690907485E+03   -0.26694E-02   -0.81644E-04 23200   0.272E-01    0.789E-01
DAV:  58    -0.238692703254E+03   -0.17958E-02   -0.10737E-03 23331   0.272E-01    0.757E-01
DAV:  59    -0.238693089131E+03   -0.38588E-03   -0.32620E-04 22770   0.128E-01    0.754E-01
DAV:  60    -0.238692953836E+03    0.13529E-03   -0.32651E-05 11827   0.470E-02    0.752E-01
DAV:  61    -0.238692898517E+03    0.55319E-04   -0.37493E-06  8079   0.302E-02    0.753E-01
DAV:  62    -0.238695234324E+03   -0.23358E-02   -0.23710E-02 23294   0.179E+00    0.693E-01
DAV:  63    -0.238698857017E+03   -0.36227E-02   -0.48168E-03 23342   0.535E-01    0.595E-01
DAV:  64    -0.238699526297E+03   -0.66928E-03   -0.13363E-03 23782   0.233E-01    0.573E-01
DAV:  65    -0.238700786401E+03   -0.12601E-02   -0.36109E-04 18663   0.194E-01    0.536E-01
DAV:  66    -0.238701654618E+03   -0.86822E-03   -0.34290E-04 21286   0.170E-01    0.514E-01
DAV:  67    -0.238701764639E+03   -0.11002E-03   -0.24356E-04 19635   0.146E-01    0.507E-01
DAV:  68    -0.238702392496E+03   -0.62786E-03   -0.76931E-05 15598   0.100E-01    0.486E-01
DAV:  69    -0.238702839022E+03   -0.44653E-03   -0.35237E-05 13284   0.703E-02    0.466E-01
DAV:  70    -0.238703132264E+03   -0.29324E-03   -0.24641E-05 12748   0.581E-02    0.458E-01
DAV:  71    -0.238703524600E+03   -0.39234E-03   -0.21150E-05 12133   0.543E-02    0.441E-01
DAV:  72    -0.238705744657E+03   -0.22201E-02   -0.59007E-04 21123   0.327E-01    0.336E-01
DAV:  73    -0.238705716203E+03    0.28454E-04   -0.16951E-04 21501   0.925E-02    0.339E-01
DAV:  74    -0.238705660479E+03    0.55724E-04   -0.18475E-05 11486   0.771E-02    0.344E-01
DAV:  75    -0.238706428870E+03   -0.76839E-03   -0.11511E-04 14211   0.940E-02    0.312E-01
DAV:  76    -0.238706913252E+03   -0.48438E-03   -0.11047E-04 15230   0.114E-01    0.299E-01
DAV:  77    -0.238709196090E+03   -0.22828E-02   -0.34541E-03 22772   0.701E-01    0.194E-01
DAV:  78    -0.238709401102E+03   -0.20501E-03   -0.76461E-04 21082   0.174E-01    0.179E-01
DAV:  79    -0.238709429915E+03   -0.28813E-04   -0.13259E-04 17046   0.126E-01    0.177E-01
DAV:  80    -0.238709405721E+03    0.24194E-04   -0.74138E-05 15023   0.139E-01    0.166E-01
DAV:  81    -0.238709439644E+03   -0.33922E-04   -0.69700E-05 16604   0.677E-02    0.160E-01
DAV:  82    -0.238709460690E+03   -0.21046E-04   -0.22678E-05 12372   0.599E-02    0.157E-01
DAV:  83    -0.238709510499E+03   -0.49810E-04   -0.27167E-05 11789   0.510E-02    0.162E-01
DAV:  84    -0.238709538022E+03   -0.27522E-04   -0.16155E-05 10293   0.501E-02    0.158E-01
DAV:  85    -0.238709559166E+03   -0.21145E-04   -0.22242E-05 11061   0.502E-02    0.155E-01
DAV:  86    -0.238709568424E+03   -0.92574E-05   -0.18957E-05 11478   0.503E-02    0.152E-01
DAV:  87    -0.238709570454E+03   -0.20301E-05   -0.96590E-06  8392   0.432E-02
   1 F= -.23870957E+03 E0= -.23870956E+03  d E =-.215733E-04  mag=     4.0000

CeVSbF12, as DFT relaxed it:
P-1; a 5.070, b 9.367, c 9.386, α 101.5, β 92.6, γ 105.5
Ce 2i 0.658 0.292 0.306
V 2i 0.299 0.531 0.265
Sb 1a 0.000 0.000 0.000
Sb 1b 0.000 0.000 0.500
F 2i 0.061 0.540 0.823
F 2i 0.591 0.612 0.867
F 2i 0.617 0.314 0.809
F 2i 0.157 0.341 0.341
F 2i 0.618 0.543 0.377
F 2i 0.192 0.622 0.442
F 2i 0.275 0.073 0.166
F 2i 0.812 0.145 0.083
F 2i 0.786 0.862 0.094
F 2i 0.662 0.863 0.530
F 2i 0.202 0.930 0.637
F 2i 0.946 0.148 0.650
Ce has 10 F at 2.35–2.72 Å; V has 6 F at 1.69–2.01 Å; Sb has 6 F at 1.85–1.93 Å.

The relaxation of CeVSbF12 on the coarser k-mesh, printed by the script:
step   energy/eV  volume/Å³  force/(eV/Å)  pressure/GPa  cycles
   1  -307.27438    420.279        0.6091         1.761      54
   2   -307.2674    411.924        0.6326         2.285      21
   3  -307.33711    420.914        0.2393        -0.059      20
   4  -307.33953    418.394        0.1569        -0.325      24
   5  -307.35491    419.779        0.0785         0.021      23
   6  -307.35392    418.257        0.0589         0.059      22
   7  -307.35622    418.505        0.0333        -0.093      16

VASP's OSZICAR for CeVSbF12, on the final 5×3×3 k-mesh:
       N       E                     dE             d eps       ncg     rms          rms(c)
DAV:   1     0.577491038280E+04    0.57749E+04   -0.10635E+05 25984   0.100E+04
DAV:   2     0.175237332584E+04   -0.40225E+04   -0.36388E+04 27448   0.227E+03
DAV:   3     0.135123029177E+03   -0.16173E+04   -0.15014E+04 28936   0.796E+02
DAV:   4    -0.341513180692E+03   -0.47664E+03   -0.43317E+03 29440   0.431E+02
DAV:   5    -0.417705747821E+03   -0.76193E+02   -0.75003E+02 29304   0.237E+02
DAV:   6    -0.430880654927E+03   -0.13175E+02   -0.13024E+02 29432   0.107E+02    0.654E+01
DAV:   7    -0.314731241139E+03    0.11615E+03   -0.41647E+01 28400   0.134E+02    0.483E+01
DAV:   8    -0.308012670365E+03    0.67186E+01   -0.21128E+01 29440   0.516E+01    0.340E+01
DAV:   9    -0.307417228415E+03    0.59544E+00   -0.35575E+01 28728   0.833E+01    0.245E+01
DAV:  10    -0.307863097540E+03   -0.44587E+00   -0.71129E+00 28888   0.256E+01    0.293E+01
DAV:  11    -0.307315800737E+03    0.54730E+00   -0.12057E+00 29432   0.173E+01    0.380E+01
DAV:  12    -0.307289882746E+03    0.25918E-01   -0.23113E+00 27776   0.189E+01    0.119E+01
DAV:  13    -0.307402362627E+03   -0.11248E+00   -0.62655E-01 29352   0.854E+00    0.555E+00
DAV:  14    -0.307416083291E+03   -0.13721E-01   -0.12532E-01 28136   0.317E+00    0.463E+00
DAV:  15    -0.307419282259E+03   -0.31990E-02   -0.38545E-02 29248   0.147E+00    0.456E+00
DAV:  16    -0.307415981658E+03    0.33006E-02   -0.11450E-02 28272   0.996E-01    0.419E+00
DAV:  17    -0.307323243670E+03    0.92738E-01   -0.24431E-01 26432   0.430E+00    0.651E+00
DAV:  18    -0.307315058198E+03    0.81855E-02   -0.13381E-01 28312   0.281E+00    0.396E+00
DAV:  19    -0.307326242238E+03   -0.11184E-01   -0.23324E-02 27384   0.137E+00    0.216E+00
DAV:  20    -0.307331475427E+03   -0.52332E-02   -0.65115E-03 29224   0.664E-01    0.163E+00
DAV:  21    -0.307349424215E+03   -0.17949E-01   -0.23199E-02 27144   0.122E+00    0.930E-01
DAV:  22    -0.307352226558E+03   -0.28023E-02   -0.57880E-03 27216   0.465E-01    0.800E-01
DAV:  23    -0.307353259687E+03   -0.10331E-02   -0.28151E-03 28096   0.298E-01    0.544E-01
DAV:  24    -0.307353685379E+03   -0.42569E-03   -0.16378E-03 28032   0.283E-01    0.377E-01
DAV:  25    -0.307353188758E+03    0.49662E-03   -0.30567E-03 27352   0.387E-01    0.159E-01
DAV:  26    -0.307353346182E+03   -0.15742E-03   -0.98190E-04 28128   0.292E-01    0.152E-01
DAV:  27    -0.307353567085E+03   -0.22090E-03   -0.27511E-04 24328   0.177E-01    0.111E-01
DAV:  28    -0.307353620518E+03   -0.53433E-04   -0.25878E-04 18896   0.119E-01    0.968E-02
DAV:  29    -0.307353725832E+03   -0.10531E-03   -0.15157E-04 21688   0.905E-02    0.104E-01
DAV:  30    -0.307353846605E+03   -0.12077E-03   -0.12527E-04 15936   0.976E-02    0.676E-02
DAV:  31    -0.307353922301E+03   -0.75696E-04   -0.52299E-05 15224   0.755E-02    0.579E-02
DAV:  32    -0.307353956019E+03   -0.33718E-04   -0.32022E-05 13680   0.639E-02    0.646E-02
DAV:  33    -0.307353999798E+03   -0.43779E-04   -0.94026E-06 11248   0.523E-02    0.620E-02
DAV:  34    -0.307354100627E+03   -0.10083E-03   -0.36519E-05 13600   0.573E-02    0.516E-02
DAV:  35    -0.307354328945E+03   -0.22832E-03   -0.12401E-04 14472   0.100E-01    0.494E-02
DAV:  36    -0.307354500935E+03   -0.17199E-03   -0.15345E-04 20104   0.894E-02    0.494E-02
DAV:  37    -0.307354557730E+03   -0.56794E-04   -0.68963E-05 14128   0.579E-02    0.501E-02
DAV:  38    -0.307354649617E+03   -0.91888E-04   -0.35048E-05 13592   0.605E-02    0.407E-02
DAV:  39    -0.307354900721E+03   -0.25110E-03   -0.27125E-04 16808   0.104E-01    0.387E-02
DAV:  40    -0.307355159893E+03   -0.25917E-03   -0.50605E-04 20128   0.154E-01    0.365E-02
DAV:  41    -0.307355335972E+03   -0.17608E-03   -0.40010E-04 20528   0.113E-01    0.303E-02
DAV:  42    -0.307355430991E+03   -0.95019E-04   -0.19306E-04 16032   0.712E-02    0.269E-02
DAV:  43    -0.307355481850E+03   -0.50860E-04   -0.41116E-05 14640   0.607E-02    0.254E-02
DAV:  44    -0.307355537659E+03   -0.55808E-04   -0.43803E-05 14448   0.626E-02    0.250E-02
DAV:  45    -0.307355568386E+03   -0.30727E-04   -0.34946E-05 14408   0.582E-02    0.286E-02
DAV:  46    -0.307355591660E+03   -0.23274E-04   -0.28649E-05 13152   0.543E-02    0.275E-02
DAV:  47    -0.307355649633E+03   -0.57973E-04   -0.17501E-04 15280   0.993E-02    0.239E-02
DAV:  48    -0.307355695451E+03   -0.45818E-04   -0.11751E-04 18248   0.836E-02    0.208E-02
DAV:  49    -0.307355717734E+03   -0.22284E-04   -0.76274E-05 13952   0.710E-02    0.192E-02
DAV:  50    -0.307355733974E+03   -0.16240E-04   -0.64377E-05 13768   0.576E-02    0.169E-02
DAV:  51    -0.307355736852E+03   -0.28774E-05   -0.10420E-05 11256   0.482E-02
   1 F= -.30735574E+03 E0= -.30735574E+03  d E =-.118033E-08  mag=     4.0000

SbF5, as DFT relaxed it:
C2/m; a 9.319, b 13.958, c 4.889, α 90.0, β 98.7, γ 90.0
Sb 4i 0.739 0.000 0.252
Sb 4g 0.500 0.293 0.000
F 8j 0.119 0.905 0.882
F 8j 0.369 0.898 0.644
F 4i 0.647 0.000 0.887
F 8j 0.386 0.690 0.658
F 8j 0.626 0.792 0.866
F 4i 0.130 0.000 0.422
Sb has 6 F at 1.85–2.06 Å.

The relaxation of SbF5 on the coarser k-mesh, printed by the script:
step   energy/eV  volume/Å³  force/(eV/Å)  pressure/GPa  cycles
   1  -215.37875    328.009        0.6579         3.492       9
   2  -215.39051    321.491        0.6731         3.857      12
   3   -215.5336    316.619        0.1371         0.555      12
   4  -215.52612    312.943        0.0726         0.151      13
   5  -215.53857    313.435        0.0283         0.144      14
   6  -215.53985    315.524        0.0366        -0.191      14
   7  -215.54044    314.269        0.0183         0.071      14

VASP's OSZICAR for SbF5, on the final 5×3×3 k-mesh:
       N       E                     dE             d eps       ncg     rms          rms(c)
DAV:   1    -0.215692027812E+03   -0.21569E+03   -0.43859E+00  8032   0.503E+01    0.379E+00
DAV:   2    -0.215539493357E+03    0.15253E+00   -0.68461E-01  8304   0.259E+01    0.105E+00
DAV:   3    -0.215540611933E+03   -0.11186E-02   -0.15392E-01  8320   0.749E+00    0.938E-01
DAV:   4    -0.215542683654E+03   -0.20717E-02   -0.20287E-02  8312   0.126E+00    0.120E+00
DAV:   5    -0.215545713428E+03   -0.30298E-02   -0.58999E-03  7936   0.311E+00    0.486E-01
DAV:   6    -0.215543078623E+03    0.26348E-02   -0.15642E-02  7808   0.361E+00    0.103E+00
DAV:   7    -0.215543018992E+03    0.59631E-04   -0.12817E-03  8320   0.417E-01    0.728E-01
DAV:   8    -0.215543023434E+03   -0.44412E-05   -0.12799E-04  6816   0.127E-01    0.450E-01
DAV:   9    -0.215543104612E+03   -0.81178E-04   -0.19840E-04  7928   0.164E-01    0.674E-02
DAV:  10    -0.215543122148E+03   -0.17536E-04   -0.35116E-06  3352   0.397E-02    0.109E-01
DAV:  11    -0.215543110247E+03    0.11901E-04   -0.64225E-06  3328   0.685E-02    0.231E-02
DAV:  12    -0.215543104556E+03    0.56910E-05   -0.19711E-05  3936   0.661E-02
   1 F= -.21554310E+03 E0= -.21554310E+03  d E =-.109607E-29
